# A search under pressure: LiErAlPbBr9

DFT here is VASP in r²SCAN+rVV10.

S1 at 2 GPa, as DFT relaxed it:
P1; a 6.840, b 7.099, c 15.396, α 85.0, β 79.3, γ 89.0
Li 0.465 0.188 0.282
Li 0.926 0.056 0.367
Er 0.380 0.877 0.479
Er 0.834 0.699 0.598
Al 0.519 0.556 0.101
Al 0.246 0.208 0.865
Pb 0.004 0.352 0.147
Pb 0.760 0.388 0.832
Br 0.809 0.014 0.218
Br 0.979 0.113 0.973
Br 0.510 0.010 0.871
Br 0.934 0.747 0.757
Br 0.631 0.541 0.235
Br 0.017 0.048 0.536
Br 0.572 0.210 0.434
Br 0.740 0.695 0.431
Br 0.189 0.535 0.532
Br 0.115 0.373 0.311
Br 0.474 0.869 0.647
Br 0.323 0.519 0.882
Br 0.253 0.750 0.097
Br 0.659 0.361 0.660
Br 0.273 0.877 0.319
Br 0.132 0.219 0.733
Br 0.450 0.240 0.087
Br 0.790 0.647 0.995
Li has 6 Br at 2.55–3.02 Å; Er has 6 Br at 2.69–2.80 Å; Al has 4 Br at 2.27–2.34 Å; Pb has 6 or 7 Br at 2.79–3.33 Å (and the next at 3.50).

VASP's OSZICAR for S1 at 2 GPa, and the stress from its OUTCAR, to which the script adds a correction for the finite basis (the Pulay stress):
       N       E                     dE             d eps       ncg     rms          rms(c)
DAV:   1    -0.475051607354E+03   -0.47505E+03   -0.48061E+00  8072   0.124E+01    0.311E+00
DAV:   2    -0.475024774917E+03    0.26832E-01   -0.32696E-01  9760   0.358E+00    0.210E+00
DAV:   3    -0.475020303477E+03    0.44714E-02   -0.13088E-01  9040   0.152E+00    0.648E-01
DAV:   4    -0.475018261551E+03    0.20419E-02   -0.23601E-02  9320   0.632E-01    0.401E-01
DAV:   5    -0.475018563719E+03   -0.30217E-03   -0.34263E-03  9568   0.255E-01    0.106E-01
DAV:   6    -0.475018483451E+03    0.80268E-04   -0.66974E-04  9592   0.122E-01    0.999E-02
DAV:   7    -0.475018518125E+03   -0.34674E-04   -0.15129E-04  7760   0.476E-02    0.307E-02
DAV:   8    -0.475018520099E+03   -0.19748E-05   -0.74237E-06  4048   0.260E-02
   1 F= -.47501852E+03 E0= -.47501852E+03  d E =-.325267-116
  in kB      19.62769    19.91852    19.75254    -0.06393     0.00567     0.06036
  external pressure =       19.77 kB  Pullay stress =        0.00 kB

P1 at 2 GPa, as DFT relaxed it:
P1; a 6.419, b 7.724, c 14.288, α 89.9, β 80.8, γ 72.5
Li 0.174 0.453 0.962
Li 0.184 0.954 0.959
Er 0.731 0.317 0.772
Er 0.826 0.542 0.470
Al 0.005 0.250 0.184
Al 0.001 0.747 0.182
Pb 0.827 0.041 0.470
Pb 0.735 0.816 0.772
Br 0.285 0.429 0.133
Br 0.737 0.065 0.238
Br 0.029 0.259 0.583
Br 0.124 0.234 0.338
Br 0.510 0.387 0.444
Br 0.066 0.465 0.798
Br 0.540 0.131 0.662
Br 0.502 0.145 0.914
Br 0.904 0.271 0.030
Br 0.287 0.927 0.137
Br 0.730 0.567 0.235
Br 0.029 0.722 0.580
Br 0.118 0.703 0.337
Br 0.501 0.857 0.452
Br 0.077 0.998 0.792
Br 0.537 0.600 0.660
Br 0.489 0.606 0.911
Br 0.900 0.777 0.027
Li has 6 Br at 2.55–2.86 Å; Er has 7 Br at 2.71–3.00 Å (and the next at 3.50); Al has 6 Br at 2.38–2.62 Å; Pb has 7 or 8 Br at 2.89–3.45 Å (and the next at 3.94).

VASP's OSZICAR for P1 at 2 GPa, and the stress from its OUTCAR, to which the script adds a correction for the finite basis (the Pulay stress):
       N       E                     dE             d eps       ncg     rms          rms(c)
DAV:   1    -0.474164584574E+03   -0.47416E+03   -0.49863E+00  5384   0.109E+01    0.269E+00
DAV:   2    -0.474112112221E+03    0.52472E-01   -0.38804E-01  6848   0.400E+00    0.174E+00
DAV:   3    -0.474101539511E+03    0.10573E-01   -0.17682E-01  6416   0.169E+00    0.723E-01
DAV:   4    -0.474100294447E+03    0.12451E-02   -0.30360E-02  6464   0.770E-01    0.491E-01
DAV:   5    -0.474100718645E+03   -0.42420E-03   -0.44761E-03  7000   0.334E-01    0.211E-01
DAV:   6    -0.474100708041E+03    0.10605E-04   -0.68134E-04  6664   0.126E-01    0.130E-01
DAV:   7    -0.474100677899E+03    0.30142E-04   -0.31379E-04  6120   0.682E-02    0.391E-02
DAV:   8    -0.474100676885E+03    0.10132E-05   -0.56151E-05  4896   0.359E-02
   1 F= -.47410068E+03 E0= -.47410068E+03  d E =-.263513E-17
  in kB      19.57488    19.04626    20.05625    -0.17452    -0.02527    -0.03067
  external pressure =       19.56 kB  Pullay stress =        0.00 kB

S1498 at 2 GPa, as DFT relaxed it:
P1; a 6.424, b 11.586, c 14.668, α 72.0, β 86.7, γ 75.9
Li 0.838 0.618 0.736
Li 0.487 0.957 0.746
Li 0.143 0.290 0.732
Er 0.335 0.729 0.237
Er 0.025 0.056 0.252
Er 0.540 0.449 0.547
Al 0.943 0.322 0.964
Al 0.637 0.627 0.964
Al 0.248 0.007 0.957
Pb 0.212 0.780 0.555
Pb 0.887 0.102 0.558
Pb 0.696 0.390 0.253
Br 0.378 0.981 0.122
Br 0.913 0.850 0.229
Br 0.684 0.646 0.573
Br 0.386 0.884 0.353
Br 0.842 0.947 0.434
Br 0.781 0.386 0.808
Br 0.248 0.511 0.690
Br 0.303 0.242 0.913
Br 0.871 0.115 0.015
Br 0.081 0.297 0.120
Br 0.600 0.168 0.227
Br 0.362 0.992 0.578
Br 0.085 0.205 0.360
Br 0.509 0.294 0.438
Br 0.448 0.714 0.821
Br 0.897 0.841 0.708
Br 0.999 0.561 0.921
Br 0.557 0.429 0.020
Br 0.703 0.669 0.104
Br 0.235 0.524 0.215
Br 0.981 0.342 0.563
Br 0.704 0.580 0.351
Br 0.188 0.610 0.433
Br 0.093 0.059 0.799
Br 0.541 0.216 0.686
Br 0.611 0.945 0.909
Br 0.170 0.804 0.019
Li has 6 Br at 2.51–2.96 Å; Er has 7 or 8 Br at 2.71–3.21 Å (and the next at 3.47); Al has 4 or 6 Br at 2.30–2.75 Å; Pb has 7 or 8 Br at 2.91–3.44 Å (and the next at 3.69).

VASP's OSZICAR for S1498 at 2 GPa, and the stress from its OUTCAR, to which the script adds a correction for the finite basis (the Pulay stress):
       N       E                     dE             d eps       ncg     rms          rms(c)
DAV:   1    -0.711225907270E+03   -0.71123E+03   -0.75176E+00  7024   0.118E+01    0.341E+00
DAV:   2    -0.711196486136E+03    0.29421E-01   -0.60084E-01  8880   0.424E+00    0.237E+00
DAV:   3    -0.711186170934E+03    0.10315E-01   -0.19186E-01  8024   0.172E+00    0.885E-01
DAV:   4    -0.711185648565E+03    0.52237E-03   -0.27949E-02  8688   0.743E-01    0.410E-01
DAV:   5    -0.711185646554E+03    0.20110E-05   -0.35674E-03  8847   0.266E-01    0.116E-01
DAV:   6    -0.711185626806E+03    0.19748E-04   -0.80668E-04  8480   0.125E-01    0.878E-02
DAV:   7    -0.711185629541E+03   -0.27349E-05   -0.19973E-04  7416   0.535E-02    0.152E-02
DAV:   8    -0.711185628748E+03    0.79293E-06   -0.15534E-05  3992   0.273E-02
   1 F= -.71118563E+03 E0= -.71118563E+03  d E =-.158562E-21
  in kB      19.79151    19.99980    19.77773    -0.03781    -0.04531     0.00311
  external pressure =       19.86 kB  Pullay stress =        0.00 kB

ErBr3 at 2 GPa, as DFT relaxed it:
Cmcm; a 3.827, b 12.250, c 8.904, α 90.0, β 90.0, γ 90.0
Er 4c 0.500 0.244 0.750
Br 8f 0.000 0.356 0.934
Br 4c 0.500 0.419 0.250
Er has 8 Br at 2.76–3.07 Å.

VASP's OSZICAR for ErBr3 at 2 GPa, and the stress from its OUTCAR, to which the script adds a correction for the finite basis (the Pulay stress):
       N       E                     dE             d eps       ncg     rms          rms(c)
DAV:   1    -0.162442083787E+03   -0.16244E+03   -0.19947E+00  3632   0.110E+01    0.127E+00
DAV:   2    -0.162432792403E+03    0.92914E-02   -0.67693E-02  3928   0.227E+00    0.913E-01
DAV:   3    -0.162431035200E+03    0.17572E-02   -0.14650E-02  3848   0.605E-01    0.523E-01
DAV:   4    -0.162431462767E+03   -0.42757E-03   -0.95138E-04  4248   0.360E-01    0.614E-02
DAV:   5    -0.162431482716E+03   -0.19949E-04   -0.17082E-04  3848   0.753E-02    0.247E-02
DAV:   6    -0.162431476408E+03    0.63074E-05   -0.75864E-06  2960   0.331E-02    0.905E-03
DAV:   7    -0.162431474498E+03    0.19108E-05   -0.10608E-05  1944   0.230E-02
   1 F= -.16243147E+03 E0= -.16243147E+03  d E =-.224953E-14
  in kB      20.15374    19.53119    19.92959    -0.00000     0.00000     0.00000
  external pressure =       19.87 kB  Pullay stress =        0.00 kB

PbBr2 at 2 GPa, as DFT relaxed it:
Pnma; a 7.803, b 4.681, c 9.365, α 90.0, β 90.0, γ 90.0
Pb 4c 0.737 0.750 0.901
Br 4c 0.522 0.750 0.167
Br 4c 0.357 0.250 0.425
Pb has 7 Br at 3.01–3.18 Å (and the next at 3.72).

VASP's OSZICAR for PbBr2 at 2 GPa, and the stress from its OUTCAR, to which the script adds a correction for the finite basis (the Pulay stress):
       N       E                     dE             d eps       ncg     rms          rms(c)
DAV:   1    -0.339435897670E+03   -0.33944E+03   -0.20980E+00  2440   0.118E+01    0.110E+00
DAV:   2    -0.339394735195E+03    0.41162E-01   -0.16153E-01  3088   0.326E+00    0.567E-01
DAV:   3    -0.339384282533E+03    0.10453E-01   -0.82796E-02  2856   0.145E+00    0.206E-01
DAV:   4    -0.339383656731E+03    0.62580E-03   -0.84944E-03  2784   0.470E-01    0.125E-01
DAV:   5    -0.339383921135E+03   -0.26440E-03   -0.11894E-03  2744   0.306E-01    0.250E-02
DAV:   6    -0.339383928592E+03   -0.74568E-05   -0.81150E-05  3048   0.709E-02    0.996E-03
DAV:   7    -0.339383925228E+03    0.33638E-05   -0.92170E-06  1808   0.391E-02
   1 F= -.33938393E+03 E0= -.33938393E+03  d E =-.296553E-21
  in kB      19.58677    19.54511    19.83232    -0.00000     0.00000     0.00000
  external pressure =       19.65 kB  Pullay stress =        0.00 kB

LiAlBr4 at 2 GPa, as DFT relaxed it:
P21/c; a 7.197, b 6.463, c 13.050, α 90.0, β 92.8, γ 90.0
Li 4e 0.356 0.507 0.628
Al 4e 0.202 0.680 0.401
Br 4e 0.815 0.334 0.942
Br 4e 0.309 0.153 0.934
Br 4e 0.439 0.664 0.815
Br 4e 0.069 0.314 0.696
Li has 6 Br at 2.58–2.75 Å; Al has 4 Br at 2.28–2.32 Å.

VASP's OSZICAR for LiAlBr4 at 2 GPa, and the stress from its OUTCAR, to which the script adds a correction for the finite basis (the Pulay stress):
       N       E                     dE             d eps       ncg     rms          rms(c)
DAV:   1    -0.286398835912E+03   -0.28640E+03   -0.36909E+00  2496   0.762E+00    0.366E+00
DAV:   2    -0.286387904740E+03    0.10931E-01   -0.13886E-01  3056   0.136E+00    0.258E+00
DAV:   3    -0.286393925700E+03   -0.60210E-02   -0.10415E-01  2688   0.108E+00    0.285E-01
DAV:   4    -0.286389596357E+03    0.43293E-02   -0.13498E-02  2840   0.366E-01    0.261E-01
DAV:   5    -0.286389728555E+03   -0.13220E-03   -0.30530E-03  2892   0.138E-01    0.108E-01
DAV:   6    -0.286389738452E+03   -0.98970E-05   -0.33065E-04  2848   0.552E-02    0.577E-02
DAV:   7    -0.286389767355E+03   -0.28903E-04   -0.35451E-05  2972   0.198E-02    0.208E-02
DAV:   8    -0.286389772441E+03   -0.50858E-05   -0.26129E-06  1648   0.608E-03
   1 F= -.28638977E+03 E0= -.28638977E+03  d E =-.709348E-47
  in kB      19.67965    19.49100    19.61893     0.00000     0.00000     0.18036
  external pressure =       19.60 kB  Pullay stress =        0.00 kB
